# A search for the voltage window for F2-1: KEr3Te3Br18Cl4

Its self-consistent runs, the preliminary ones and those for corrections included. Energies and band edges depend on the cutoff and k-points, and different programs and functionals share no zero
| Program | Functional | Cutoff (eV) | Cell | Å³/atom | k-points | Energy (eV) | Pressure (GPa) | Largest force (eV/Å) |
| --- | --- | --- | --- | --- | --- | --- | --- | --- |
| VASP | r2scan+rvv10 (spin, 4f in the core) | 500 | Er2Br6 | 36.681 | 10 | −162.63798 |  | 0.2504 |
| VASP | r2scan+rvv10 (4f in the core) | 600 | Er2Br6 | 33.720 | 7 | −162.73035 | −0.065 | 0.0127 |
| VASP | r2scan+rvv10 (4f in the core) | 600 | Er2Br6 | 33.720 | 27 | −162.73119 | −0.051 | 0.0097 |
| VASP | r2scan+rvv10 (spin) | 500 | Te8Br32 | 38.588 | 3 | −635.62979 |  | 0.2356 |
| VASP | r2scan+rvv10 | 600 | Te8Br32 | 34.014 | 2 | −636.21921 | 0.035 | 0.0080 |
| VASP | r2scan+rvv10 | 600 | Te8Br32 | 34.014 | 8 | −636.24341 | 0.040 | 0.0111 |
| VASP | r2scan+rvv10 (spin) | 500 | K4Te2Br12 | 34.653 | 5 | −260.71910 |  | 0.0195 |
| VASP | r2scan+rvv10 | 600 | K4Te2Br12 | 33.232 | 4 | −260.75642 | 0.010 | 0.0034 |
| VASP | r2scan+rvv10 | 600 | K4Te2Br12 | 33.232 | 14 | −260.78204 | −0.003 | 0.0205 |
| VASP | r2scan+rvv10 (spin, 4f in the core) | 500 | K4Er8Cl28 | 27.837 | 3 | −567.49404 |  | 0.2102 |
| VASP | r2scan+rvv10 (4f in the core) | 600 | K4Er8Cl28 | 26.105 | 3 | −567.82445 | 0.020 | 0.0193 |
| VASP | r2scan+rvv10 (4f in the core) | 600 | K4Er8Cl28 | 26.105 | 11 | −567.82584 | 0.078 | 0.0174 |
| VASP | r2scan+rvv10 (spin) | 500 | Te16Br8 | 35.253 | 4 | −512.52891 |  | 0.2331 |
| VASP | r2scan+rvv10 | 600 | Te16Br8 | 32.952 | 3 | −513.12773 | −0.009 | 0.0123 |
| VASP | r2scan+rvv10 | 600 | Te16Br8 | 33.974 | 4 | −512.67710 | 0.011 | 0.0187 |
| VASP | r2scan+rvv10 | 600 | Te16Br8 | 33.974 | 12 | −512.88074 | −0.041 | 0.0755 |
| VASP | r2scan+rvv10 (spin) | 500 | Te12Br8 | 35.697 | 6 | −411.57583 |  | 0.1279 |
| VASP | r2scan+rvv10 | 600 | Te12Br8 | 33.678 | 4 | −411.82538 | −0.034 | 0.0108 |
| VASP | r2scan+rvv10 | 600 | Te12Br8 | 33.678 | 14 | −411.73951 | 0.034 | 0.0576 |
| VASP | r2scan+rvv10 (spin) | 500 | Te8Br32 | 38.497 | 3 | −635.52437 |  | 0.1751 |
| VASP | r2scan+rvv10 | 600 | Te8Br32 | 33.785 | 3 | −636.17163 | 0.033 | 0.0185 |
| VASP | r2scan+rvv10 | 600 | Te8Br32 | 33.849 | 3 | −636.17417 | −0.003 | 0.0066 |
| VASP | r2scan+rvv10 | 600 | Te8Br32 | 33.849 | 8 | −636.21230 | 0.003 | 0.0290 |
| VASP | r2scan+rvv10 (spin, 4f in the core) | 500 | Br2Cl4Er2 | 35.905 | 10 | −136.10781 |  | 0.0466 |
| VASP | r2scan+rvv10 (4f in the core) | 600 | Br2Cl4Er2 | 30.616 | 8 | −136.28918 | −0.021 | 0.0071 |
| VASP | r2scan+rvv10 (4f in the core) | 600 | Br2Cl4Er2 | 30.541 | 8 | −136.28921 | 0.001 | 0.0014 |
| VASP | r2scan+rvv10 (4f in the core) | 600 | Br2Cl4Er2 | 30.541 | 33 | −136.29337 | 0.042 | 0.0030 |
| VASP | r2scan+rvv10 (spin, 4f in the core) | 500 | Er2Cl6 | 25.136 | 12 | −123.03185 |  | 0.1630 |
| VASP | r2scan+rvv10 (4f in the core) | 600 | Er2Cl6 | 23.216 | 9 | −123.12076 | −0.037 | 0.0127 |
| VASP | r2scan+rvv10 (4f in the core) | 600 | Er2Cl6 | 23.135 | 10 | −123.12395 | 0.005 | 0.0018 |
| VASP | r2scan+rvv10 (4f in the core) | 600 | Er2Cl6 | 23.135 | 28 | −123.12398 | 0.117 | 0.0010 |
